# Ideal strength: KSe5Br3N4O3, polymorph S44

The nominal charges in KSe5Br3N4O3 are K +1, Se +4, Br -1, N -3 and O -2.

## Ideal strength of KSe5Br3N4O3, polymorph S44

The ideal strength is the highest stress that a perfect crystal bears before it gives way. A real one fails at its flaws far sooner, but the ideal strength sets the limit, and shows which bonds go first and whether shear or tension is the easier way to fail.

The settings and the unstrained structure are those of the elastic constants: VASP with plane waves up to 600 eV and r²SCAN+rVV10, in a cell of 32 atoms with a 3×2×2 k-mesh. There is no spin polarisation or spin–orbit coupling. A load is applied in steps, each to the last one's relaxed cell. One strain is imposed, and the other five and the atoms relax until those stresses match the unstrained cell's, to forces under 10 meV/Å, or 20 after eight points. A relaxation starts from a guess in the open learned potential PET-OMat, where that stays near the start. That guess could break a bond too soon, so where the stress falls by over 3% straight after its highest, the step is done again without it. A load ends once its stress has fallen by about 2% from its highest, or after twelve steps, or at a step that doesn't settle. So only the first peak is found, which may be a slip or a change of structure rather than a fracture. The first pull is across the most widely spaced planes. The shear slides the most widely spaced planes along their shortest repeat, in one sense only. The cell keeps whatever symmetry the load leaves it, so a weaker way of failing that breaks that symmetry, or needs a larger cell, would be missed. The numbers of k-points and of points in the Fourier grids stay as they were, so along a stretch the k-mesh gets finer and the grids coarser.

For each point the listings have VASP's last cycle, its energy in eV and its stress, and then the largest force. The stress is in kbar, in the order xx, yy, zz, xy, yz, zx, and is positive in compression. In the tables it is multiplied by −0.1 and resolved on the load. It is the true stress, and the strain is the engineering one. Normal stresses first have the finite basis's offset taken off, which is 0.090 GPa, with tension positive, times the unstrained volume over the cell's own. The unstrained cell keeps a stress of 0.006 -0.002 0.005 -0.001 -0.008 -0.002 GPa, with tension positive and in the order xx, yy, zz, yz, xz, xy. Indices are the conventional cell's, and Cartesian directions refer to the Cartesian frame of the conventional cell's vectors. The unstrained cell's last point was:

```
DAV:  14    -0.357145876929E+03    0.15825E-09   -0.23555E-10  1168   0.877E-05
   1 F= -.35714588E+03 E0= -.35714588E+03  d E =-.255070E-23
  in kB      -0.95730    -0.88449    -0.95001     0.01521     0.01253     0.08358
```

Gaps are followed on the k-mesh alone, whose points are in the calculated cell's reciprocal vectors, so the true one may be smaller.

The levels, in eV, are:

```
on the mesh  k = 0.0000 0.0000 0.5000  highest filled 0.1652  lowest empty 1.5605
```

The gap is 1.5605 − 0.1652 = 1.3953 eV.

### The pull across (0 0 1)

In Cartesian axes the pull is along (0.01, 0.00, 1.00). Each step adds a strain of 4% to the last cell.

Step 1:

```
point 1
DAV:  11    -0.356651804928E+03   -0.64128E-06   -0.78145E-06  2536   0.194E-02
   1 F= -.35665180E+03 E0= -.35665180E+03  d E =-.462125E-18
  in kB     -10.02644   -12.06291   -47.01343    -0.31573     4.93365     5.43120
  largest force 5836.4 meV/Å
point 2
DAV:  12    -0.357099846743E+03   -0.14599E-06   -0.19516E-06  1448   0.993E-03
   1 F= -.35709985E+03 E0= -.35709985E+03  d E =-.128984E-20
  in kB      -1.09245    -1.70336    -1.04196     0.64075    -2.06967     0.23501
  largest force 1326.5 meV/Å
point 3
DAV:  10    -0.357106626895E+03   -0.32704E-06   -0.93111E-06  2320   0.166E-02
   1 F= -.35710663E+03 E0= -.35710663E+03  d E =-.634290E-23
  in kB      -0.34853    -0.52254    -2.42507     0.05228    -0.31048    -0.05649
  largest force 301.2 meV/Å
point 4
DAV:  10    -0.357102750397E+03    0.81352E-06   -0.52102E-06  2048   0.166E-02
   1 F= -.35710275E+03 E0= -.35710275E+03  d E =-.358167E-21
  in kB      -0.72325     1.02531    -5.23762    -0.72134     2.12142    -0.06530
  largest force 1691.9 meV/Å
point 5
DAV:  10    -0.357109357542E+03   -0.24270E-06   -0.43391E-06  1848   0.120E-02
   1 F= -.35710936E+03 E0= -.35710936E+03  d E =-.133547E-22
  in kB      -0.91853    -0.70691    -4.86760    -0.11045     0.41155     0.22595
  largest force 217.9 meV/Å
point 6
DAV:   9    -0.357112012825E+03   -0.24003E-06   -0.67046E-06  2280   0.165E-02
   1 F= -.35711201E+03 E0= -.35711201E+03  d E =-.118499E-22
  in kB      -0.96155    -0.85847    -4.42014    -0.05038     0.24298     0.17860
  largest force 124.6 meV/Å
point 7
DAV:   9    -0.357114801217E+03   -0.33826E-06   -0.11071E-05  2872   0.182E-02
   1 F= -.35711480E+03 E0= -.35711480E+03  d E =-.194755E-21
  in kB      -0.94937    -0.79334    -3.73989    -0.02322     0.12706     0.07275
  largest force 112.4 meV/Å
point 8
DAV:   9    -0.357116188624E+03    0.87768E-07   -0.13836E-05  3128   0.238E-02
   1 F= -.35711619E+03 E0= -.35711619E+03  d E =-.486721E-21
  in kB      -1.17036    -1.65457    -4.22414     0.19635    -0.73580     0.23948
  largest force 670.7 meV/Å
point 9
DAV:   9    -0.357116005953E+03   -0.89283E-06   -0.10822E-05  2872   0.168E-02
   1 F= -.35711601E+03 E0= -.35711601E+03  d E =-.165148E-21
  in kB      -0.95446    -0.74417    -3.68728    -0.03127     0.12474     0.07299
  largest force 134.8 meV/Å
point 10
DAV:   7    -0.357117377549E+03   -0.38343E-06   -0.25177E-06  1920   0.175E-02
   1 F= -.35711738E+03 E0= -.35711738E+03  d E =-.242702E-21
  in kB      -1.00664    -1.24398    -4.28900     0.09132    -0.18651     0.20194
  largest force 259.3 meV/Å
point 11
DAV:   9    -0.357117927015E+03    0.25950E-06   -0.14308E-06  1512   0.120E-02
   1 F= -.35711793E+03 E0= -.35711793E+03  d E =-.503504E-21
  in kB      -1.06736    -1.37921    -3.67524     0.23255    -0.65079     0.24308
  largest force 554.1 meV/Å
point 12
DAV:   8    -0.357118848078E+03   -0.10630E-05   -0.13445E-05  2696   0.203E-02
   1 F= -.35711885E+03 E0= -.35711885E+03  d E =-.969872E-21
  in kB      -0.87562    -0.68319    -2.77281    -0.01167    -0.16575     0.00741
  largest force 114.7 meV/Å
point 13
DAV:   6    -0.357119584510E+03    0.15991E-05   -0.10365E-05  2536   0.165E-02
   1 F= -.35711958E+03 E0= -.35711958E+03  d E =-.507113E-20
  in kB      -0.93459    -0.97835    -3.74078     0.03707    -0.09474     0.08358
  largest force 117.9 meV/Å
point 14
DAV:   8    -0.357120165235E+03   -0.10404E-05   -0.11165E-05  2712   0.192E-02
   1 F= -.35712017E+03 E0= -.35712017E+03  d E =-.177295E-19
  in kB      -1.09905    -1.26719    -4.49851     0.05577    -0.16313     0.17303
  largest force 294.9 meV/Å
point 15
DAV:   8    -0.357120698382E+03    0.10463E-05   -0.45511E-06  1848   0.132E-02
   1 F= -.35712070E+03 E0= -.35712070E+03  d E =-.656285E-20
  in kB      -1.04923    -1.11130    -3.99626     0.04913     0.02266     0.12268
  largest force 83.5 meV/Å
point 16
DAV:   7    -0.357121037278E+03    0.12821E-05   -0.11828E-05  2896   0.316E-02
   1 F= -.35712104E+03 E0= -.35712104E+03  d E =-.126797E-19
  in kB      -0.99726    -0.92090    -3.39796     0.01893    -0.02492     0.09362
  largest force 46.0 meV/Å
point 17
DAV:   9    -0.357121209905E+03    0.20094E-06   -0.83095E-06  2680   0.183E-02
   1 F= -.35712121E+03 E0= -.35712121E+03  d E =-.716973E-19
  in kB      -1.08994    -1.21335    -3.55534     0.07640    -0.33357     0.11270
  largest force 354.7 meV/Å
point 18
DAV:   9    -0.357121419816E+03   -0.18379E-06   -0.62258E-06  2384   0.146E-02
   1 F= -.35712142E+03 E0= -.35712142E+03  d E =-.188215E-19
  in kB      -0.89919    -0.83768    -3.30477     0.00243     0.01617     0.01640
  largest force 45.7 meV/Å
```

The last point's cell, positions and forces are:

```
  volume of cell :      837.31
      direct lattice vectors                 reciprocal lattice vectors
     6.640345799  0.008599602  0.032651622     0.150701449 -0.049631281 -0.008664877
     3.173131940  9.629684330  0.030238667    -0.000011810  0.103927866 -0.024970231
     1.791693303  3.150916252 13.113488893    -0.000375208 -0.000116071  0.076336511

 POSITION                                       TOTAL-FORCE (eV/Angst)
 -----------------------------------------------------------------------------------
      6.72090      1.59160      3.50416         0.000405     -0.001904     -0.001771
      2.47669      4.59671      5.45932         0.000621     -0.009869      0.042525
      2.52279      4.95531      4.42336         0.000523      0.010164     -0.044533
      1.01328      2.15214      3.36299        -0.001771      0.002052      0.000902
      5.92303      6.27470      3.86380        -0.010925      0.012482      0.021344
      6.98978      9.77907      5.29137         0.000684      0.001516     -0.030999
      6.80169      9.78200      4.21012        -0.002155     -0.002036      0.031724
      6.25079      5.53971      3.11791         0.008957     -0.012228     -0.021595
      4.22742      6.07131      8.53768        -0.003300     -0.002207      0.006074
      7.10821     11.99053     10.14906        -0.000952     -0.001648     -0.000108
      4.70470      8.30649      7.20336        -0.001810     -0.000017      0.001715
      9.14901     10.26719      8.24878        -0.003219      0.000229      0.003649
      1.57990      1.80505      7.39856         0.003395      0.000846      0.000749
      8.19919      8.88747     10.68298        -0.000820      0.003318      0.001102
      2.55165      3.95810      8.49516         0.001369      0.000583      0.000482
      6.58137      9.80033      8.38694        -0.000082      0.000253      0.002340
      3.23198      6.19283     11.37214         0.000521     -0.002622     -0.002874
      4.95894      6.68488      7.19686         0.004792      0.002147     -0.008710
      7.30465      4.06497      0.22737        -0.000025      0.001039     -0.000028
      6.84635      7.53142     12.96061        -0.001068      0.001749     -0.001950
      8.59753     11.59451     10.70135         0.001541      0.000524      0.001616
      8.25262     11.19019     13.09632         0.000310      0.000562     -0.002167
      9.98274     10.79468      6.92687         0.001088      0.000829     -0.004121
      1.95726      0.22283      0.55010        -0.000921     -0.001547     -0.000788
      9.60150      9.08136      0.47781         0.001280     -0.000762      0.004703
      9.52652      8.18045      9.99826         0.001822     -0.004322      0.001466
      5.45397      3.29101      6.45116         0.000704     -0.000321      0.001308
      4.03346      2.89837      1.38624        -0.001334     -0.001167      0.000252
      7.51720      6.70393      7.82226         0.001395      0.000258      0.000708
      6.55044      4.13212     10.83887        -0.001652      0.000719      0.000851
      2.81617      7.64779      2.32122         0.000021      0.003027     -0.004081
      4.64013      9.54300     11.02315         0.000606     -0.001646      0.000214
 -----------------------------------------------------------------------------------
    total drift:                                0.003000     -0.001396     -0.001904
```

The levels, in eV, are:

```
on the mesh  k = 0.0000 0.0000 0.5000  highest filled 0.0267  lowest empty 1.4212
```

The gap is 1.4212 − 0.0267 = 1.3945 eV.

The table follows the longest of each kind of bond that the unstrained crystal has, which are the contacts within 1.2 times an atom's nearest distance and under 1 Å longer than the sum of the covalent radii, or else under 1.1 times that sum, counting only a cation's distances to anions. Together, the steps are:

| strain (%) | stress (GPa) | energy (meV/atom) | volume (Å³/atom) | space group | gap on the mesh (eV) | longest K–Br (Å) | longest K–N (Å) | longest K–O (Å) | longest Se–Br (Å) | longest Se–O (Å) |
| --- | --- | --- | --- | --- | --- | --- | --- | --- | --- | --- |
| 0.00 | 0.005 | 0.00 | 25.556 | P1 | 1.395 | 3.500 | 3.062 | 2.932 | 2.636 | 1.653 |
| 4.00 | 0.242 | 0.76 | 26.166 | P1 | 1.395 | 3.514 | 3.122 | 2.953 | 2.634 | 1.652 |

At step 1 the atoms were still moving when the relaxation stopped, with a force of 46 meV/Å, so that row is no relaxed state. 

The crystal gave way or kept moving within the first step, so these steps don't measure its strength along this load.

### The shear on (0 0 −1) along [1 0 0]

In Cartesian axes the plane's normal is (-0.01, 0.00, -1.00), and the side that it faces slides along (1.00, 0.00, -0.01). Each step adds a strain of 5.3% to the last cell.

Step 1:

```
point 1
DAV:  11    -0.356955531510E+03   -0.76621E-06   -0.85006E-06  2480   0.192E-02
   1 F= -.35695553E+03 E0= -.35695553E+03  d E =-.399382E-17
  in kB       0.60841    -3.86479    -9.83694    -0.26565     0.62319    13.90493
  largest force 1840.6 meV/Å
point 2
DAV:  12    -0.357100867543E+03    0.37768E-06   -0.32807E-06  1536   0.122E-02
   1 F= -.35710087E+03 E0= -.35710087E+03  d E =-.940247E-11
  in kB      -1.38237    -0.85235    -1.67176    -0.20395     0.34462     1.20537
  largest force 423.1 meV/Å
point 3
DAV:  11    -0.357109849877E+03    0.85449E-06   -0.76545E-06  2432   0.137E-02
   1 F= -.35710985E+03 E0= -.35710985E+03  d E =-.148621E-28
  in kB      -0.41985    -0.08963     0.93910    -0.01509    -0.34668     1.43506
  largest force 279.5 meV/Å
point 4
DAV:  10    -0.357121873727E+03    0.80862E-06   -0.23521E-06  1552   0.135E-02
   1 F= -.35712187E+03 E0= -.35712187E+03  d E =-.114659E-27
  in kB      -0.73592    -1.03321    -1.24172    -0.04656    -0.17931     2.18392
  largest force 95.0 meV/Å
point 5
DAV:  11    -0.357121393042E+03   -0.95426E-06   -0.10269E-05  2600   0.139E-02
   1 F= -.35712139E+03 E0= -.35712139E+03  d E =-.131862E-27
  in kB      -1.83006    -1.47382    -2.08096    -0.01999     0.38931     1.91990
  largest force 144.2 meV/Å
point 6
DAV:  10    -0.357124793951E+03    0.29840E-06   -0.35491E-06  1728   0.117E-02
   1 F= -.35712479E+03 E0= -.35712479E+03  d E =-.267558E-26
  in kB      -0.86067    -0.88677    -1.13833     0.03278    -0.07347     1.75450
  largest force 56.2 meV/Å
point 7
DAV:   9    -0.357126629370E+03   -0.47617E-06   -0.37297E-06  1976   0.139E-02
   1 F= -.35712663E+03 E0= -.35712663E+03  d E =-.393222E-25
  in kB      -1.29685    -1.11454    -1.44208    -0.01543     0.04039     1.64620
  largest force 117.0 meV/Å
point 8
DAV:   9    -0.357128285499E+03   -0.14636E-05   -0.12737E-05  2976   0.199E-02
   1 F= -.35712829E+03 E0= -.35712829E+03  d E =-.462920E-26
  in kB      -1.22077    -1.24533    -1.65396     0.12117     0.04846     1.51820
  largest force 150.6 meV/Å
point 9
DAV:   9    -0.357129724504E+03   -0.57919E-06   -0.42300E-06  2072   0.128E-02
   1 F= -.35712972E+03 E0= -.35712972E+03  d E =-.222862E-25
  in kB      -1.40449    -1.12387    -1.40606    -0.12276    -0.04337     1.25071
  largest force 185.3 meV/Å
point 10
DAV:  10    -0.357130820847E+03    0.40480E-06   -0.15375E-06  1448   0.113E-02
   1 F= -.35713082E+03 E0= -.35713082E+03  d E =-.131487E-26
  in kB      -1.03019    -0.85172    -0.66113    -0.09097     0.02979     0.91741
  largest force 95.9 meV/Å
point 11
DAV:  10    -0.357132117087E+03    0.63027E-06   -0.27374E-06  1776   0.169E-02
   1 F= -.35713212E+03 E0= -.35713212E+03  d E =-.763893E-25
  in kB      -0.85032    -1.13708    -1.08841     0.17963    -0.31099     0.93837
  largest force 242.0 meV/Å
point 12
DAV:  10    -0.357132735420E+03    0.11180E-05   -0.30280E-06  1712   0.175E-02
   1 F= -.35713274E+03 E0= -.35713274E+03  d E =-.185244E-22
  in kB      -0.55159    -0.54770    -0.71019    -0.06393     0.19161     0.54020
  largest force 313.1 meV/Å
point 13
DAV:  10    -0.357134147250E+03    0.14166E-05   -0.52450E-06  2192   0.212E-02
   1 F= -.35713415E+03 E0= -.35713415E+03  d E =-.185071E-21
  in kB      -1.25031    -1.12681    -1.43224     0.23318    -0.34465     0.65313
  largest force 297.5 meV/Å
point 14
DAV:   9    -0.357133306300E+03    0.18581E-07   -0.66388E-06  2288   0.129E-02
   1 F= -.35713331E+03 E0= -.35713331E+03  d E =-.208029E-21
  in kB       0.17577    -0.93183    -0.00674     0.47522    -0.04449     0.43642
  largest force 602.1 meV/Å
point 15
DAV:   9    -0.357135682218E+03   -0.18682E-06   -0.28134E-06  1584   0.114E-02
   1 F= -.35713568E+03 E0= -.35713568E+03  d E =-.567634E-23
  in kB      -1.04298    -0.82659    -0.97779    -0.01403     0.11290     0.36033
  largest force 93.3 meV/Å
point 16
DAV:   7    -0.357136545510E+03    0.50252E-06   -0.36555E-06  1928   0.167E-02
   1 F= -.35713655E+03 E0= -.35713655E+03  d E =-.326012E-22
  in kB      -0.61540    -0.90030    -0.93589     0.12313    -0.06009     0.35338
  largest force 163.5 meV/Å
point 17
DAV:   7    -0.357137429400E+03   -0.11070E-05   -0.63392E-06  2128   0.172E-02
   1 F= -.35713743E+03 E0= -.35713743E+03  d E =-.133061E-21
  in kB      -1.26960    -1.11669    -0.74825    -0.03377    -0.06100     0.48211
  largest force 126.0 meV/Å
point 18
DAV:   7    -0.357138167091E+03   -0.13420E-05   -0.55822E-06  2128   0.164E-02
   1 F= -.35713817E+03 E0= -.35713817E+03  d E =-.339154E-21
  in kB      -1.29927    -1.17896    -1.74959    -0.08451    -0.03089     0.64578
  largest force 234.6 meV/Å
```

The last point's cell, positions and forces are:

```
  volume of cell :      812.02
      direct lattice vectors                 reciprocal lattice vectors
     6.708400562  0.028883857 -0.047495636     0.149280387 -0.049243415  0.000216708
     3.234337279  9.804200944 -0.142067106    -0.000615324  0.101838139 -0.024978267
     0.980873629  3.027715522 12.320044219     0.000568403  0.000984493  0.080881341

 POSITION                                       TOTAL-FORCE (eV/Angst)
 -----------------------------------------------------------------------------------
      6.99785      1.92203      3.32819         0.067085      0.022149     -0.005684
      2.14270      4.80889      4.81461         0.013977      0.023479     -0.058441
      2.35923      5.14498      3.79173        -0.013749     -0.023636      0.058880
      1.35135      2.16992      3.32127        -0.063672     -0.021300      0.006908
      5.70260      6.30078      3.59203         0.039977     -0.076308     -0.070124
      6.51519      9.63713      4.72367         0.024181     -0.037667     -0.230304
      6.61183      9.43996      3.64695        -0.027456      0.026886      0.229685
      6.17348      5.60133      2.88843        -0.042018      0.073990      0.068444
      3.59530      6.01204      7.88870         0.007419      0.008750     -0.012138
      6.54767     12.01979      9.30931         0.000099     -0.001641     -0.000911
      4.09010      8.24534      6.55605         0.000651      0.000318      0.001218
      8.54331     10.28243      7.45857         0.015664      0.009955     -0.020237
      4.10360     11.43191      6.77708        -0.006980     -0.003253     -0.001258
      7.63039      8.90409      9.90766         0.006181     -0.001267     -0.001960
      1.94882      3.84348      7.81801         0.000355      0.000693     -0.001352
      5.96525      9.78501      7.68180        -0.000261     -0.000012      0.000876
      2.61073      6.18788     10.62734        -0.000414      0.000524      0.000492
      4.35578      6.62573      6.56331        -0.008331     -0.005479      0.012891
      7.51964      4.17346      0.19031         0.002671     -0.001010     -0.002884
      6.25866      7.49832     12.04333        -0.001065     -0.001351      0.000804
      8.03631     11.63282      9.86862         0.000133     -0.001255     -0.002229
      6.70837      8.35311     -0.03807         0.002082      0.001656      0.002864
      9.40592     10.82850      6.16029        -0.004214     -0.001890      0.023115
      2.10534      0.39501      0.50030        -0.004588     -0.006179     -0.002101
      3.18247      9.39452      0.37258        -0.002095      0.002049      0.003911
      8.95120      8.20375      9.20053        -0.001656      0.003555      0.004235
      4.84589      3.16253      5.85304        -0.001918      0.000092      0.000784
      4.22675      3.02065      1.27697         0.001062      0.002308     -0.001256
      6.91723      6.64001      7.19558        -0.001070      0.000452      0.000805
      5.94430      3.99636     10.04196         0.000374      0.002029     -0.000084
      3.06896      8.30481      2.46966         0.002173      0.003628     -0.003433
      4.00085      9.55251     10.30544        -0.004600     -0.000265     -0.001518
 -----------------------------------------------------------------------------------
    total drift:                               -0.002442      0.003404      0.003187
```

The levels, in eV, are:

```
on the mesh  k = 0.0000 0.0000 0.5000  highest filled 0.2171  lowest empty 1.5980
```

The gap is 1.5980 − 0.2171 = 1.3809 eV.

The table follows the longest of each kind of bond that the unstrained crystal has, which are the contacts within 1.2 times an atom's nearest distance and under 1 Å longer than the sum of the covalent radii, or else under 1.1 times that sum, counting only a cation's distances to anions. Together, the steps are:

| strain (%) | stress (GPa) | energy (meV/atom) | volume (Å³/atom) | space group | gap on the mesh (eV) | longest K–Br (Å) | longest K–N (Å) | longest K–O (Å) | longest Se–Br (Å) | longest Se–O (Å) |
| --- | --- | --- | --- | --- | --- | --- | --- | --- | --- | --- |
| 0.00 | 0.008 | 0.00 | 25.556 | P1 | 1.395 | 3.500 | 3.062 | 2.932 | 2.636 | 1.653 |
| 5.35 | 0.065 | 0.24 | 25.376 | P1 | 1.381 | 3.540 | 3.161 | 2.916 | 2.638 | 1.654 |

At step 1 the atoms were still moving when the relaxation stopped, with a force of 235 meV/Å, so that row is no relaxed state. 

The crystal gave way or kept moving within the first step, so these steps don't measure its strength along this load.

### All the loads

In the pull across (0 0 1), the atoms were still moving when the last step stopped, with a force of 46 meV/Å. In the shear on (0 0 −1) along [1 0 0], the atoms were still moving when the last step stopped, with a force of 235 meV/Å. These strengths are for a perfect crystal at 0 K, with its symmetry kept, and along these loads alone. The weakest direction may be another, and vibrations and flaws would lower them all. Their ranges come from the steps' size alone, and leave out the k-mesh and the functional's error.
